# A shear to the peak of the stress for F1-1: TaTi4NbVPS16Cl4

Its self-consistent runs, the preliminary ones and those for corrections included. Energies and band edges depend on the program, functional, cutoff and k-points
| Program | Functional | Cutoff (eV) | Cell | Å³/atom | k-points | Energy (eV) | Pressure (GPa) | Largest force (eV/Å) |
| --- | --- | --- | --- | --- | --- | --- | --- | --- |
| Our DFT code | r2scan+rvv10 (spin) | 500 | Ti8Ta2Nb2V2P2S32Cl8 | 19.936 | 6 | −94083.73555 | 0.047 | 0.0461 |
| Our DFT code | r2scan+rvv10 (spin) | 500 | Ti8Ta2Nb2V2P2S32Cl8 | 19.949 | 14 | −94083.74818 | 0.000 | 0.0023 |
| Our DFT code | r2scan+rvv10 (spin) | 500 | Ti8Ta2Nb2V2P2S32Cl8 | 19.949 | 24 | −94083.73007 | 0.010 | 0.0324 |
| Our DFT code | r2scan+rvv10 (spin) | 500 | Ti8Ta2Nb2V2P2S32Cl8 | 19.949 | 27 | −94083.73078 | −0.001 | 0.0024 |
| Our DFT code | r2scan+rvv10 (spin) | 500 | Ti8Ta2Nb2V2P2S32Cl8 | 19.949 | 42 | −94083.80582 | 0.106 | 0.0011 |
| Our DFT code | r2scan+rvv10 (spin) | 500 | Ti8Ta2Nb2V2P2S32Cl8 | 20.148 | 42 | −94083.77746 | −0.410 | 0.0007 |
| Our DFT code | r2scan+rvv10 (spin) | 500 | Ti8Ta2Nb2V2P2S32Cl8 | 20.148 | 42 | −94083.69492 | −0.330 | 0.0008 |
| Our DFT code | r2scan+rvv10 (spin) | 500 | Ti8Ta2Nb2V2P2S32Cl8 | 20.148 | 42 | −94083.79571 | −0.089 | 0.0008 |
| Our DFT code | r2scan+rvv10 (spin) | 500 | Ti8Ta2Nb2V2P2S32Cl8 | 19.949 | 42 | −94083.70797 | 0.015 | 0.0006 |
| Our DFT code | r2scan+rvv10 (spin) | 500 | Ti8Ta2Nb2V2P2S32Cl8 | 19.949 | 42 | −94083.80124 | 0.095 | 0.0006 |
| Our DFT code | r2scan+rvv10 (spin) | 500 | Ti8Ta2Nb2V2P2S32Cl8 | 19.995 | 19 | −94083.80781 | −0.012 | 0.0017 |
| Our DFT code | r2scan+rvv10 (spin) | 500 | Ti8Ta2Nb2V2P2S32Cl8 | 19.992 | 19 | −94083.80802 | −0.001 | 0.0023 |
| Our DFT code | r2scan+rvv10 (spin) | 500 | Ti8Ta2Nb2V2P2S32Cl8 | 20.122 | 19 | −94083.68886 | −0.187 | 0.0013 |
| Our DFT code | r2scan+rvv10 (spin) | 500 | Ti8Ta2Nb2V2P2S32Cl8 | 20.124 | 19 | −94083.70558 | −0.020 | 0.0020 |
| Our DFT code | r2scan+rvv10 (spin) | 500 | Ti8Ta2Nb2V2P2S32Cl8 | 20.116 | 19 | −94083.70561 | −0.000 | 0.0019 |
| Our DFT code | r2scan+rvv10 (spin) | 500 | Ti8Ta2Nb2V2P2S32Cl8 | 20.282 | 19 | −94083.48847 | 0.116 | 0.0015 |
| Our DFT code | r2scan+rvv10 (spin) | 500 | Ti8Ta2Nb2V2P2S32Cl8 | 20.402 | 19 | −94083.50158 | 0.009 | 0.0013 |
| Our DFT code | r2scan+rvv10 (spin) | 500 | Ti8Ta2Nb2V2P2S32Cl8 | 20.402 | 19 | −94083.50232 | 0.004 | 0.0006 |
| Our DFT code | r2scan+rvv10 (spin) | 500 | Ti8Ta2Nb2V2P2S32Cl8 | 20.404 | 19 | −94083.50232 | 0.001 | 0.0019 |
